# A shear to the peak of the stress for F1-1: CsAlSnAs2

Its self-consistent runs, the preliminary ones and those for corrections included. Energies and band edges depend on the cutoff and k-points, and different programs and functionals share no zero. A gap that is reported also takes in k-points off these meshes
| Program | Functional | Cutoff (eV) | Cell | Å³/atom | k-points | Energy (eV) | Band edges on its mesh (eV) | Pressure (GPa) | Largest force (eV/Å) |
| --- | --- | --- | --- | --- | --- | --- | --- | --- | --- |
| Our DFT code | r2scan+rvv10 | 500 | Cs4Al4Sn4As8 | 30.378 | 14 | −87959.05332 | 6.9328 7.9698 | 0.004 | 0.0040 |
| Our DFT code | r2scan+rvv10 | 500 | Cs4Al4Sn4As8 | 30.378 | 20 | −87959.05334 | 6.9328 7.9698 | 0.004 | 0.0042 |
| Our DFT code | r2scan+rvv10 | 500 | Cs4Al4Sn4As8 | 30.378 | 16 | −87959.04818 | 6.9349 8.0547 | 0.009 | 0.0016 |
| Our DFT code | r2scan+rvv10 | 500 | Cs4Al4Sn4As8 | 30.682 | 16 | −87959.03262 | 6.8325 7.8970 | −0.369 | 0.0017 |
| Our DFT code | r2scan+rvv10 | 500 | Cs4Al4Sn4As8 | 30.682 | 16 | −87959.03549 | 6.7954 7.9257 | −0.340 | 0.0017 |
| Our DFT code | r2scan+rvv10 | 500 | Cs4Al4Sn4As8 | 30.682 | 16 | −87959.03994 | 6.8474 7.9721 | −0.249 | 0.0016 |
| Our DFT code | r2scan+rvv10 | 500 | Cs4Al4Sn4As8 | 30.378 | 16 | −87959.04553 | 6.9358 8.0544 | 0.010 | 0.0013 |
| Our DFT code | r2scan+rvv10 | 500 | Cs4Al4Sn4As8 | 30.378 | 16 | −87959.04426 | 6.9374 8.0500 | 0.011 | 0.0011 |
| Our DFT code | r2scan+rvv10 | 500 | Cs4Al4Sn4As8 | 30.392 | 16 | −87959.04847 | 6.9312 8.0524 | −0.000 | 0.0014 |
| Our DFT code | r2scan+rvv10 | 500 | Cs4Al4Sn4As8 | 30.430 | 16 | −87959.00464 | 6.9244 8.0461 | 0.020 | 0.0008 |
| Our DFT code | r2scan+rvv10 | 500 | Cs4Al4Sn4As8 | 30.450 | 16 | −87959.00511 | 6.9154 8.0405 | 0.001 | 0.0009 |
| Our DFT code | r2scan+rvv10 | 500 | Cs4Al4Sn4As8 | 30.529 | 16 | −87958.88749 | 6.9000 8.0254 | 0.061 | 0.0014 |
| Our DFT code | r2scan+rvv10 | 500 | Cs4Al4Sn4As8 | 30.606 | 16 | −87958.89030 | 6.8722 8.0098 | 0.000 | 0.0008 |
| Our DFT code | r2scan+rvv10 | 500 | Cs4Al4Sn4As8 | 30.605 | 16 | −87958.89038 | 6.8719 8.0092 | −0.000 | 0.0009 |
| Our DFT code | r2scan+rvv10 | 500 | Cs4Al4Sn4As8 | 30.759 | 16 | −87958.74600 | 6.8353 7.9775 | 0.013 | 0.0013 |
| Our DFT code | r2scan+rvv10 | 500 | Cs4Al4Sn4As8 | 30.772 | 16 | −87958.74749 | 6.8248 7.9754 | 0.004 | 0.0011 |
| Our DFT code | r2scan+rvv10 | 500 | Cs4Al4Sn4As8 | 30.775 | 16 | −87958.74763 | 6.8232 7.9736 | −0.000 | 0.0010 |
| Our DFT code | r2scan+rvv10 | 500 | Cs4Al4Sn4As8 | 30.946 | 16 | −87958.59543 | 6.7809 7.9380 | 0.014 | 0.0010 |
| Our DFT code | r2scan+rvv10 | 500 | Cs4Al4Sn4As8 | 30.951 | 16 | −87958.59754 | 6.7714 7.9304 | −0.000 | 0.0006 |
| Our DFT code | r2scan+rvv10 | 500 | Cs4Al4Sn4As8 | 30.953 | 16 | −87958.59765 | 6.7717 7.9311 | 0.001 | 0.0012 |
| Our DFT code | r2scan+rvv10 | 500 | Cs4Al4Sn4As8 | 31.132 | 16 | −87958.43765 | 6.7205 7.8918 | 0.056 | 0.0020 |
| Our DFT code | r2scan+rvv10 | 500 | Cs4Al4Sn4As8 | 31.179 | 16 | −87958.44056 | 6.7027 7.8712 | 0.001 | 0.0017 |
| Our DFT code | r2scan+rvv10 | 500 | Cs4Al4Sn4As8 | 31.405 | 16 | −87958.27715 | 6.6243 7.8143 | 0.077 | 0.0020 |
| Our DFT code | r2scan+rvv10 | 500 | Cs4Al4Sn4As8 | 31.481 | 16 | −87958.27950 | 6.6035 7.7869 | 0.001 | 0.0014 |
| Our DFT code | r2scan+rvv10 | 500 | Cs4Al4Sn4As8 | 31.066 | 16 | −87958.52034 | 6.7375 7.9006 | −0.007 | 0.0007 |
| Our DFT code | r2scan+rvv10 | 500 | Cs4Al4Sn4As8 | 31.061 | 16 | −87958.52026 | 6.7394 7.9030 | −0.002 | 0.0007 |
